# Excerpts of the magnetic runs: Ca2GaBr3O10 (part 2 of 4)

These runs are our DFT code's, and start from VASP's structure. Unless another functional is named they are based on r²SCAN, with a Hubbard U where the polymorph has one.

The nominal charges in Ca2GaBr3O10 are Ca +2, Ga +1, Br +5 and O -2.

On the structure relaxed in HSE06+D4, polymorph S4 (64 atoms, P1, 21.028 Å³ an atom). The gaps are between the points of a coarse k-mesh, and so are upper limits
method and order          E (eV)        gap (eV)  net moment (μB)  moments (μB)
HSE06+D4, lowest order    -85759.49815  3.624     0.0              O |m| 0.00 to 0.57
HSE06+D4, parallel spins  -85759.02241  3.563     14.0             O |m| 0.00 to 0.58
runs in which some moments turned over or changed size, to under a third, and which so ended in another state than they started in: the second row
runs in which an O₂ molecule lost its spin, a fault of convergence that leaves the energy too high and can make the gap far too small: the second row

The lowest order's own cell after that relaxation, and its moments over 0.3 μB, polymorph S4
a =  -5.5115  -0.0056   0.0638  (Å; length 5.512)
b =  -0.0580  15.8673  -0.0480  (Å; length 15.867)
c =   1.8059   7.4565 -15.4323  (Å; length 17.234)
element  fractional position   moment (μB)
O        0.6078 0.8719 0.4954  +0.56
O        0.5818 0.1540 0.3253  -0.57
O        0.0293 0.8155 0.6724  -0.55
O        0.5444 0.9487 0.6322  +0.56
O        0.1088 0.0118 0.4601  +0.55
O        0.0953 0.8529 0.4032  -0.56
O        0.9779 0.0191 0.5074  +0.56
O        0.2140 0.8047 0.3831  -0.55
O        0.3788 0.1640 0.5128  -0.56
O        0.0615 0.1432 0.6717  -0.56
O        0.2297 0.2045 0.4512  -0.55
O        0.9251 0.1154 0.6304  -0.55
O        0.1195 0.7910 0.6255  -0.55
O        0.4759 0.9700 0.6847  +0.55
O        0.5979 0.9321 0.4231  +0.55
O        0.7687 0.1724 0.2951  -0.53
O        0.1079 0.3719 0.4954  -0.56
O        0.0817 0.6540 0.3254  +0.57
O        0.5292 0.3155 0.6724  +0.55
O        0.0444 0.4487 0.6322  -0.56
O        0.6088 0.5118 0.4600  -0.55
O        0.5954 0.3529 0.4032  +0.56
O        0.4779 0.5191 0.5073  -0.56
O        0.7140 0.3047 0.3830  +0.55
O        0.8789 0.6640 0.5128  +0.56
O        0.5615 0.6432 0.6717  +0.56
O        0.7297 0.7046 0.4512  +0.55
O        0.4252 0.6154 0.6304  +0.55
O        0.6194 0.2910 0.6255  +0.55
O        0.9760 0.4699 0.6846  -0.55
O        0.0980 0.4321 0.4231  -0.55
O        0.2687 0.6724 0.2951  +0.53

Starting structure, polymorph S69, as r²SCAN+rVV10 relaxed it
atoms  volume (Å³ an atom)
32     20.606

The state that goes on, after relaxation of the cell and atoms in r²SCAN+D4, polymorph S69
state    atoms  volume (Å³ an atom)  space group  E (eV)        gap (eV)  moments (μB)
start 1  32     21.137               P1           -42982.62134  2.742     O |m| 0.00 to 0.57

The primitive cell to which the supercells and wavevectors below refer, and its spins, polymorph S69
a =   4.0142   0.0001  -0.0342  (Å; length 4.014)
b =   0.0115   7.4203   0.1805  (Å; length 7.423)
c =   0.7474   3.5667  22.7875  (Å; length 23.077)
element  fractional position   moment (μB)
O        0.1064 0.4742 0.5440  +0.57
O        0.8827 0.9139 0.5482  +0.57
O        0.1290 0.8936 0.6816  +0.57
O        0.6293 0.5726 0.6489  +0.57
O        0.6240 0.6993 0.4504  +0.57
O        0.8843 0.1638 0.4179  +0.57
O        0.0223 0.6381 0.3243  +0.57
O        0.5561 0.9642 0.3183  +0.57



Heisenberg fit, E = −Σ J s·s′ over pairs of unit spins within 13.5 Å, polymorph S69: 57 orders, rms energy 45.608 meV, rms miss of an order that is left out 45.638 meV
pair  distance (Å)  pairs a cell  J (meV)         error (meV)
O–O   3.17–3.34     6             not determined
O–O   3.40–3.52     7             not determined
O–O   3.62–3.78     4             not determined
O–O   4.01–4.21     15            not determined
O–O   4.23–4.42     7             not determined
O–O   4.44–4.60     3             not determined
O–O   4.72–4.88     3             not determined
O–O   4.97–5.11     4             not determined
O–O   5.18–5.21     2             not determined
O–O   5.41–5.47     2             not determined
O–O   5.64–5.77     5             not determined
O–O   5.84–6.01     9             not determined
O–O   6.07–6.25     10            not determined
O–O   6.28–6.48     12            not determined
O–O   6.53–6.73     12            not determined
O–O   6.76–6.92     7             not determined
O–O   7.00–7.18     10            not determined
O–O   7.23–7.42     18            not determined
O–O   7.49–7.68     8             not determined
O–O   7.70–7.85     6             not determined
O–O   7.90–8.09     17            not determined
O–O   8.12–8.31     9             not determined
O–O   8.41–8.61     21            not determined
O–O   8.63–8.82     9             not determined
O–O   8.84–9.01     16            not determined
O–O   9.07–9.26     12            not determined
O–O   9.27–9.45     11            not determined
O–O   9.49–9.69     9             not determined
O–O   9.69–9.89     13            not determined
O–O   9.91–10.09    17            not determined
O–O   10.12–10.31   12            not determined
O–O   10.34–10.49   12            not determined
O–O   10.64–10.83   21            not determined
O–O   10.87–11.06   32            not determined
O–O   11.07–11.25   15            not determined
O–O   11.27–11.45   17            not determined
O–O   11.48–11.64   12            not determined
O–O   11.68–11.88   13            not determined
O–O   11.89–12.09   25            not determined
O–O   12.10–12.30   15            not determined
O–O   12.31–12.50   17            not determined
O–O   12.51–12.70   19            not determined
O–O   12.72–12.91   15            not determined
O–O   12.93–13.12   9             not determined
O–O   13.13–13.32   15            not determined
O–O   13.34–13.50   14            not determined
a spin had nearly vanished in some of the runs that this fit was given, which can distort the couplings




No Monte Carlo for polymorph S69, as the fit doesn't determine the couplings: it misses an order that is left out by over two fifths of the rms energy
range of the orders' energies, a spin, over k_B (K): 378
a spin had nearly vanished in some of the runs, so this range can include the cost of losing it, and not only that of turning spins

The lowest order after its own relaxation in r²SCAN+D4, polymorph S69. A supercell has its own k-mesh, so this energy doesn't compare with the primitive cell's
state         atoms  volume (Å³ an atom)  space group  E (eV)        gap (eV)  moments (μB)
lowest order  64     20.661               P1           -85965.40341  2.884     O |m| 0.00 to 0.57



Our DFT code, the lowest of the runs with spin–orbit coupling, polymorph S69. Fully relativistic potentials give this energy a zero of its own
Magnetization: |M| = 3.9997 μB,  M = (+2.3175, -3.2229, -0.4896) μB
E sigma→0 (E₀):  -85904.865525 eV

Our DFT code, high-frequency dielectric response in HSE06, polymorph S69
The run left the spins that it started with, so it sets no share of exact exchange, and the final method is HSE06+D4.

On the structure relaxed in HSE06+D4, polymorph S69 (64 atoms, P1, 21.61 Å³ an atom). The gaps are between the points of a coarse k-mesh, and so are upper limits
method and order          E (eV)        gap (eV)  net moment (μB)  moments (μB)
HSE06+D4, lowest order    -85759.28352  4.894     0.0              O |m| 0.00 to 0.56
HSE06+D4, parallel spins  -85758.79944  4.277     14.0             O |m| 0.00 to 0.56
runs in which some moments turned over or changed size, to under a third, and which so ended in another state than they started in: that relaxation; the second row
runs in which an O₂ molecule lost its spin, a fault of convergence that leaves the energy too high and can make the gap far too small: the second row


Our DFT code, HSE06+D4, polymorph S69: the lowest order once more, with slower mixing and whole bands filled, since none of the final hybrid runs ended in it. It is on the structure that r²SCAN+D4 relaxed, at 500 eV and on a 2×2×1 k-mesh
Crystal: 64 atoms, lattice volume = 1322.286 Å³
Magnetization: 4.0000 μB (230.0000 up, 226.0000 down)
Absolute magnetization: 32.7945 μB (∫|ρ↑−ρ↓|, with the PAW one-centre terms)
E sigma→0 (E₀):  -85758.961993 eV
gap on that mesh (eV): 4.679
element  moment in r²SCAN (μB)  in HSE06 (μB)
O        +0.56                  +0.56
O        +0.57                  +0.56
O        -0.57                  -0.57
O        -0.56                  -0.56
O        -0.57                  -0.57
O        -0.57                  -0.56
O        +0.57                  +0.57
O        -0.57                  -0.57
O        +0.56                  +0.56
O        +0.57                  +0.57
O        -0.56                  -0.56
O        -0.57                  -0.57
O        -0.57                  -0.57
O        -0.56                  -0.56
O        -0.57                  -0.57
O        -0.57                  -0.57
O        +0.56                  +0.56
O        -0.56                  -0.56
O        +0.57                  +0.57
O        +0.57                  +0.57
O        +0.57                  +0.57
O        +0.57                  +0.56
O        -0.57                  -0.57
O        +0.57                  +0.57
O        -0.56                  -0.56
O        +0.57                  +0.57
O        +0.57                  +0.57
O        +0.57                  +0.57
O        +0.57                  +0.56
O        +0.57                  +0.56
O        +0.57                  +0.57
O        +0.57                  +0.57

Starting structure, polymorph S12, as r²SCAN+rVV10 relaxed it
atoms  volume (Å³ an atom)
64     20.383

The state that goes on, after relaxation of the cell and atoms in r²SCAN+D4, polymorph S12
state    atoms  volume (Å³ an atom)  space group  E (eV)        gap (eV)  moments (μB)
start 1  64     20.713               P1           -85965.90065  1.994     O |m| 0.00 to 0.59

The primitive cell to which the supercells and wavevectors below refer, and its spins, polymorph S12
a =   8.4048  -0.0060   0.1617  (Å; length 8.406)
b =  -3.6374  10.4372   0.0603  (Å; length 11.053)
c =  -1.3744  -0.7036  15.0805  (Å; length 15.159)
element  fractional position   moment (μB)
O        0.2348 0.3755 0.8641  +0.57
O        0.6013 0.3644 0.9011  +0.57
O        0.6963 0.9981 0.0335  +0.57
O        0.1797 0.2242 0.0973  +0.57
O        0.3403 0.5160 0.0555  +0.57
O        0.9237 0.4120 0.1005  +0.57
O        0.5563 0.3763 0.1975  +0.54
O        0.6501 0.1235 0.8154  +0.57
O        0.2854 0.0375 0.9104  +0.58
O        0.9866 0.6189 0.9005  +0.57
O        0.3301 0.7941 0.8262  +0.57
O        0.7493 0.6447 0.0556  +0.57
O        0.2271 0.8272 0.0602  +0.57
O        0.8863 0.9090 0.8751  +0.57
O        0.5560 0.8736 0.2033  +0.54
O        0.6612 0.6291 0.7976  +0.56

Collinear spin orders in r²SCAN, polymorph S12, with each oxygen molecule as one spin at its centre: the lowest 14 of 38, each against parallel spins in its own supercell (rows of the matrix on the primitive cell)
supercell    spins             above parallel (meV a primitive cell)  gap (eV)
100/010/001  ddddududdduuuddd  -27.951                                2.04
100/010/001  ddddududdduuuudu  -27.274                                2.03
100/010/001  dduuuduuuududdud  -26.050                                2.01
100/010/001  dduddduuuududuuu  -25.694                                2.03
100/010/001  dudududdududduuu  -25.188                                2.03
100/010/001  duuddduuuudddudu  -22.452                                2.01
100/010/001  uddududddduuduud  -21.772                                2.03
100/010/001  duddudduudduduuu  -21.638                                2.02
100/010/001  uuuddddduduuduuu  -21.636                                2.03
100/010/001  ddddududdduuuddu  -20.643                                2.04
100/010/001  uuuududuuududuuu  -19.991                                2.03
100/010/001  dduddduuuudddudu  -19.848                                2.01
100/010/001  duddddddduuuuudu  -18.951                                2.02
100/010/001  dddduuddduuududu  -16.496                                2.03

The order that is called the lowest from here on, polymorph S12
ddddududdduuuddd in 100/010/001

Heisenberg fit, E = −Σ J s·s′ over pairs of unit spins within 10.5 Å, polymorph S12: 38 orders, rms energy 15.593 meV, rms miss of an order that is left out 5.732 meV
pair  distance (Å)  pairs a cell  J (meV)         error (meV)
O–O   3.17–3.35     15            0.243           0.177
O–O   3.38–3.55     14            0.423           0.181
O–O   3.59–3.79     14            -1.005          0.162
O–O   3.82–4.00     7             -0.298          0.254
O–O   4.05–4.22     11            -0.034          0.219
O–O   4.26–4.44     6             -0.412          0.242
O–O   4.51–4.58     5             not determined
O–O   4.78–4.87     3             not determined
O–O   5.08–5.27     8             not determined
O–O   5.31–5.50     8             not determined
O–O   5.52–5.71     11            not determined
O–O   5.72–5.92     13            not determined
O–O   5.92–6.12     16            not determined
O–O   6.14–6.33     18            not determined
O–O   6.35–6.51     13            not determined
O–O   6.58–6.77     11            not determined
O–O   6.80–6.99     23            not determined
O–O   7.01–7.21     11            not determined
O–O   7.22–7.40     11            not determined
O–O   7.42–7.61     13            not determined
O–O   7.62–7.82     12            not determined
O–O   7.84–8.02     11            not determined
O–O   8.04–8.22     9             not determined
O–O   8.25–8.45     29            not determined
O–O   8.46–8.61     16            not determined
O–O   8.66–8.85     14            not determined
O–O   8.86–9.05     18            not determined
O–O   9.08–9.28     20            not determined
O–O   9.32–9.50     18            not determined
O–O   9.53–9.71     20            not determined
O–O   9.74–9.92     22            not determined
O–O   9.97–10.17    24            not determined
O–O   10.18–10.37   17            not determined
O–O   10.38–10.48   8             not determined




Classical Monte Carlo on the fitted couplings, without anisotropy, polymorph S12. Those that aren't determined keep the damped fit's own values. The order parameter m is the root of the spins' share in their strongest wavevector, and the other columns are the largest cell's. χ is from the net moment's mean square with nothing subtracted, so in a cell with a net moment it grows with the cell
T (K)  m, 512 spins  m, 1536 spins  m, 3072 spins  C (k_B a spin)  χ (μB/T a spin)  net moment / saturation  wavevector
0.517  0.562         0.447          0.535          1.39            0.0787           0.006                    0.5 0.5 0.25
0.686  0.506         0.422          0.342          0.91            0.0976           0.008                    0.5 0.5 0.25
0.91   0.424         0.296          0.246          1.08            0.0891           0.009                    0.5 0.5 0.25
1.21   0.407         0.265          0.211          1.09            0.0761           0.009                    0.25 0.5 0

Peaks in that Monte Carlo, polymorph S12
spins  peak of m's variance (K)  maximum of smoothed C (K)  its height (k_B a spin)
512    0.79                      0.736                      1.23
1536   0.96                      0.595                      1.24
3072   0.63                      0.517 (the coldest run)    1.29
peak of m's variance for 8 sets of couplings drawn from the fit's errors, each cooled through half as many temperatures, 512 spins (K): 0.94, 1.96, 1.09, 1.71, 1.71, 0.61, 2.3, 0.69
their standard deviation (K): 0.63
m at the lowest temperature (0.517 K), from the smallest cell to the largest: 0.562, 0.447, 0.535
the largest cell's strongest wavevector at the 3 temperatures below the peak: 0.5 0.5 0.25 at 3
its highest m there: 0.535, too low to establish an order with one wavevector

The lowest order after its own relaxation in r²SCAN+D4, polymorph S12
state         atoms  volume (Å³ an atom)  space group  E (eV)       gap (eV)  moments (μB)
lowest order  64     20.28                P1           -85966.0527  2.121     O |m| 0.00 to 0.59



Our DFT code, the lowest of the runs with spin–orbit coupling, polymorph S12. Fully relativistic potentials give this energy a zero of its own
Magnetization: |M| = 11.9983 μB,  M = (-8.4842, +0.0000, -8.4840) μB
E sigma→0 (E₀):  -85905.624981 eV

Our DFT code, high-frequency dielectric response in HSE06, polymorph S12
The run left the spins that it started with, so it sets no share of exact exchange, and the final method is HSE06+D4.

On the structure relaxed in HSE06+D4, polymorph S12 (64 atoms, P1, 21.126 Å³ an atom). The gaps are between the points of a coarse k-mesh, and so are upper limits
method and order          E (eV)        gap (eV)  net moment (μB)  moments (μB)
HSE06+D4, lowest order    -85758.61613  3.505     0.0              O |m| 0.00 to 0.58
HSE06+D4, parallel spins  -85759.05124  3.208     14.0             O |m| 0.00 to 0.57
runs in which some moments turned over or changed size, to under a third, and which so ended in another state than they started in: that relaxation; the first row; the second row
runs in which an O₂ molecule lost its spin, a fault of convergence that leaves the energy too high and can make the gap far too small: that relaxation; the first row; the second row

The lowest order's own cell after that relaxation, and its moments over 0.3 μB, polymorph S12. Some moments turned over or were lost in that relaxation, so this is no longer the lowest order
a =   8.3846   0.0001   0.3044  (Å; length 8.390)
b =  -3.6147  10.4046  -0.2764  (Å; length 11.018)
c =  -1.1396  -1.0844  15.4718  (Å; length 15.552)
element  fractional position   moment (μB)
O        0.6187 0.4247 0.9332  -0.56
O        0.6788 0.9717 0.9990  -0.56
O        0.1956 0.1997 0.1038  -0.55
O        0.3261 0.4980 0.0434  +0.55
O        0.9119 0.3340 0.0812  -0.55
O        0.5672 0.3507 0.2021  +0.53
O        0.6583 0.1489 0.8132  +0.55
O        0.0835 0.1059 0.0755  -0.56
O        0.6783 0.0402 0.0614  -0.55
O        0.5823 0.3739 0.9982  -0.55
O        0.7626 0.1996 0.8701  +0.56
O        0.5629 0.2456 0.1763  +0.58
O        0.3403 0.1144 0.9003  -0.56
O        0.9502 0.4484 0.0880  -0.56
O        0.9926 0.5900 0.8868  -0.55
O        0.3124 0.8475 0.8088  +0.55
O        0.7867 0.6863 0.0539  +0.55
O        0.2699 0.8423 0.0740  +0.55
O        0.3726 0.0736 0.9653  -0.55
O        0.9857 0.9189 0.8745  -0.56
O        0.5734 0.8433 0.2050  -0.53
O        0.6358 0.6353 0.8059  -0.55
O        0.1925 0.7370 0.0928  +0.56
O        0.8644 0.7985 0.0654  +0.56
O        0.9630 0.5081 0.8287  -0.56
O        0.3359 0.8049 0.8746  +0.55
O        0.6328 0.7117 0.8630  -0.56
O        0.5316 0.7313 0.1830  -0.57
O        0.3719 0.5756 0.9920  +0.55
O        0.9414 0.9870 0.8299  -0.56

Our DFT code, HSE06+D4, polymorph S12: the lowest order once more, with slower mixing and whole bands filled, since none of the final hybrid runs ended in it. It is on the structure that r²SCAN+D4 relaxed, at 500 eV and on a 2×1×1 k-mesh
Crystal: 64 atoms, lattice volume = 1297.890 Å³
Magnetization: -12.0000 μB (222.0000 up, 234.0000 down)
Absolute magnetization: 32.8353 μB (∫|ρ↑−ρ↓|, with the PAW one-centre terms)
E sigma→0 (E₀):  -85759.249247 eV
gap on that mesh (eV): 3.401
element  moment in r²SCAN (μB)  in HSE06 (μB)
O        -0.57                  -0.57
O        -0.57                  -0.57
O        -0.57                  -0.57
O        -0.57                  -0.57
O        +0.56                  +0.56
O        -0.57                  -0.57
O        +0.54                  +0.53
O        -0.57                  -0.57
O        -0.57                  -0.57
O        -0.57                  -0.57
O        -0.57                  -0.56
O        -0.56                  -0.56
O        -0.57                  -0.57
O        +0.59                  +0.59
O        -0.57                  -0.57
O        -0.57                  -0.57
O        -0.57                  -0.57
O        +0.57                  +0.56
O        +0.56                  +0.56
O        +0.57                  +0.56
O        -0.56                  -0.56
O        -0.57                  -0.57
O        -0.54                  -0.54
O        -0.56                  -0.56
O        +0.57                  +0.57
O        +0.57                  +0.57
O        -0.57                  -0.57
O        +0.56                  +0.56
O        -0.57                  -0.57
O        -0.59                  -0.59
O        +0.56                  +0.56
O        -0.57                  -0.57
this energy is below that of the earlier row "HSE06+D4, lowest order", so that run had converged to an excited state, and isn't the hybrid's ground state

Starting structure, polymorph S14, as r²SCAN+rVV10 relaxed it
atoms  volume (Å³ an atom)
64     20.292

The state that goes on, after relaxation of the cell and atoms in r²SCAN+D4, polymorph S14
state    atoms  volume (Å³ an atom)  space group  E (eV)       gap (eV)  moments (μB)
start 1  64     20.745               P1           -85965.8844  2.001     O |m| 0.00 to 0.60

The primitive cell to which the supercells and wavevectors below refer, and its spins, polymorph S14
a =   8.3984   0.0100   0.0103  (Å; length 8.398)
b =  -3.6353  10.4304  -0.3255  (Å; length 11.051)
c =  -3.0285  -2.7245  15.2303  (Å; length 15.766)
element  fractional position   moment (μB)
O        0.3883 0.4016 0.8561  +0.58
O        0.3470 0.2021 0.0502  +0.57
O        0.8063 0.4556 0.0594  +0.57
O        0.9914 0.0404 0.0907  +0.57
O        0.1890 0.5589 0.0565  +0.57
O        0.6228 0.7022 0.1084  +0.57
O        0.0260 0.8468 0.2032  +0.54
O        0.7482 0.6671 0.8557  +0.58
O        0.1310 0.3266 0.1709  +0.60
O        0.1657 0.9884 0.8666  +0.57
O        0.9910 0.2510 0.9708  +0.57
O        0.3155 0.7650 0.8111  +0.57
O        0.6313 0.0570 0.0560  +0.57
O        0.2844 0.8953 0.0869  +0.57
O        0.9188 0.4415 0.8551  +0.57
O        0.6394 0.1265 0.8201  +0.57

Collinear spin orders in r²SCAN, polymorph S14, with each oxygen molecule as one spin at its centre: the lowest 14 of 38, each against parallel spins in its own supercell (rows of the matrix on the primitive cell)
supercell    spins             above parallel (meV a primitive cell)  gap (eV)
100/010/001  uuuududddduudddd  -57.739                                2.08
100/010/001  uuuududdduuudddd  -46.390                                2.08
100/010/001  dudddduuduuduudd  -42.593                                2.07
100/010/001  ududuudduddudddu  -42.524                                2.10
100/010/001  uddddduuuudddddd  -41.737                                2.08
100/010/001  dddduduuudduuudu  -40.772                                2.08
100/010/001  dududduudduduuuu  -38.930                                2.08
100/010/001  uuuuddduddudduuu  -37.887                                2.08
100/010/001  dudduuuuuuuddduu  -37.427                                2.06
100/010/001  udduuduuduudduuu  -36.411                                2.07
100/010/001  dduduudududddddu  -36.022                                2.04
100/010/001  dduuddddduudduuu  -35.569                                2.08
100/010/001  dudddduduudddduu  -35.504                                2.08
100/010/001  duudduduuuuddduu  -35.187                                2.06

The order that is called the lowest from here on, polymorph S14
uuuududddduudddd in 100/010/001


Our DFT code, HSE06, polymorph S14, the lowest order, run in supercell 100/010/001
Crystal: 64 atoms, lattice volume = 1327.686 Å³
Magnetization: -4.0000 μB (226.0000 up, 230.0000 down)
Absolute magnetization: 32.9321 μB (∫|ρ↑−ρ↓|, with the PAW one-centre terms)
E sigma→0 (E₀):  -85751.783141 eV

Our DFT code, HSE06, polymorph S14, a rival (uuuududdduuudddd in 100/010/001), run in supercell 100/010/001
Crystal: 64 atoms, lattice volume = 1327.686 Å³
Magnetization: 0.0000 μB (228.0000 up, 228.0000 down)
Absolute magnetization: 32.9488 μB (∫|ρ↑−ρ↓|, with the PAW one-centre terms)
E sigma→0 (E₀):  -85751.775654 eV

That rival above the lowest order, polymorph S14. It is the closest among the orders that fit one supercell with the lowest, kept their moments before the hybrid and differ from it in the fitted pairs' alignments. The hybrid's difference is rounded to a hundredth of a meV
functional  meV a primitive cell
r²SCAN      11.349
HSE06       7.490

Classical Monte Carlo on the fitted couplings, without anisotropy, polymorph S14. Those that aren't determined keep the damped fit's own values. The order parameter m is the root of the spins' share in their strongest wavevector, and the other columns are the largest cell's. χ is from the net moment's mean square with nothing subtracted, so in a cell with a net moment it grows with the cell
T (K)  m, 512 spins  m, 1536 spins  m, 3072 spins  C (k_B a spin)  χ (μB/T a spin)  net moment / saturation  wavevector
0.519  0.855         0.558          0.671          1.11            0.0133           0.003                    0.375 0.833 0
0.689  0.705         0.519          0.616          1.00            0.014            0.003                    0.375 0.833 0.75
0.915  0.732         0.515          0.628          1.18            0.0148           0.004                    0.375 0.833 0.5
1.21   0.729         0.529          0.540          1.03            0.0148           0.004                    0.375 0.833 0.5
1.61   0.642         0.539          0.439          1.07            0.0132           0.004                    0.375 0.833 0.75
2      0.508         0.489          0.496          1.33            0.0137           0.005                    0.375 0.833 0.25
2.64   0.485         0.360          0.300          1.04            0.0128           0.006                    0.375 0.667 0.5
3.51   0.421         0.315          0.244          1.20            0.0129           0.007                    0.5 0.5 0.25
4.66   0.352         0.239          0.183          1.23            0.0149           0.008                    0.5 0.5 0.25
5.76   0.319         0.203          0.151          1.00            0.0138           0.009                    0.375 0.667 0.25

Peaks in that Monte Carlo, polymorph S14
spins  peak of m's variance (K)  maximum of smoothed C (K)  its height (k_B a spin)
512    0.8                       1.73                       1.28
1536   1.43                      4.34                       1.22
3072   1.05                      3.77                       1.20
peak of m's variance for 8 sets of couplings drawn from the fit's errors, each cooled through half as many temperatures, 512 spins (K): 0.67, 3.33, 1.6, 1.29, 2.06, 2.4, 0.74, 0.78
their standard deviation (K): 0.94
m at the lowest temperature (0.519 K), from the smallest cell to the largest: 0.855, 0.558, 0.671
the largest cell's strongest wavevector at the 10 temperatures below the peak: 0.375 0.833 0.75 at 5; 0.375 0.833 0.5 at 4; 0.375 0.833 0 at 1
its highest m there: 0.717
m stays large well above the peak of its variance, so that peak may lie below the temperature at which the order is lost

The lowest order after its own relaxation in r²SCAN+D4, polymorph S14
state         atoms  volume (Å³ an atom)  space group  E (eV)       gap (eV)  moments (μB)
lowest order  64     20.353               P1           -85966.0879  2.059     O |m| 0.00 to 0.59

